# A pull to the peak of the stress for F1-1: Na2Li3In2Cu3Ag2Sn4S2O12

Its self-consistent runs, the preliminary ones and those for corrections included. Energies and band edges depend on the cutoff and k-points, and different programs and functionals share no zero. A gap that is reported also takes in k-points off these meshes
| Program | Functional | Cutoff (eV) | Cell | Å³/atom | k-points | Energy (eV) | Band edges on its mesh (eV) | Pressure (GPa) | Largest force (eV/Å) |
| --- | --- | --- | --- | --- | --- | --- | --- | --- | --- |
| Our DFT code | r2scan+rvv10 | 500 | Na2Li3Ag2Cu3In2Sn4O12S2 | 14.077 | 26 | −82693.80006 | 9.1704 9.8615 | 0.001 | 0.0027 |
| Our DFT code | r2scan+rvv10 | 500 | Na2Li3Ag2Cu3In2Sn4O12S2 | 14.077 | 52 | −82693.79966 | 9.1705 9.8615 | 0.001 | 0.0032 |
| Our DFT code | r2scan+rvv10 | 500 | Na2Li3Ag2Cu3In2Sn4O12S2 | 14.077 | 50 | −82693.80015 | 9.1703 9.9007 | 0.001 | 0.0027 |
| Our DFT code | r2scan+rvv10 | 500 | Na2Li3Ag2Cu3In2Sn4O12S2 | 14.139 | 43 | −82693.78284 | 9.0814 9.8721 | −0.449 | 0.0005 |
| Our DFT code | r2scan+rvv10 | 500 | Na2Li3Ag2Cu3In2Sn4O12S2 | 14.280 | 43 | −82693.76894 | 8.9455 9.7030 | −1.125 | 0.0011 |
| Our DFT code | r2scan+rvv10 | 500 | Na2Li3Ag2Cu3In2Sn4O12S2 | 14.280 | 43 | −82693.76661 | 8.9494 9.7165 | −1.222 | 0.0018 |
| Our DFT code | r2scan+rvv10 | 500 | Na2Li3Ag2Cu3In2Sn4O12S2 | 14.138 | 43 | −82693.77299 | 9.0631 9.8645 | −0.285 | 0.0021 |
| Our DFT code | r2scan+rvv10 | 500 | Na2Li3Ag2Cu3In2Sn4O12S2 | 14.138 | 43 | −82693.77216 | 9.0985 9.8697 | −0.481 | 0.0007 |
| Our DFT code | r2scan+rvv10 | 500 | Na2Li3Ag2Cu3In2Sn4O12S2 | 14.138 | 43 | −82693.77332 | 9.0917 9.8729 | −0.449 | 0.0007 |
| Our DFT code | r2scan+rvv10 | 500 | Na2Li3Ag2Cu3In2Sn4O12S2 | 14.138 | 43 | −82693.78327 | 9.0762 9.8723 | −0.425 | 0.0013 |
| Our DFT code | r2scan+rvv10 | 500 | Na2Li3Ag2Cu3In2Sn4O12S2 | 14.312 | 43 | −82693.54359 | 8.8763 9.6969 | −1.541 | 0.0021 |
| Our DFT code | r2scan+rvv10 | 500 | Na2Li3Ag2Cu3In2Sn4O12S2 | 14.318 | 43 | −82693.54388 | 8.8718 9.6901 | −1.587 | 0.0008 |
| Our DFT code | r2scan+rvv10 | 500 | Na2Li3Ag2Cu3In2Sn4O12S2 | 14.540 | 43 | −82692.84483 | 8.6867 9.4397 | −2.754 | 0.0041 |
| Our DFT code | r2scan+rvv10 | 500 | Na2Li3Ag2Cu3In2Sn4O12S2 | 14.586 | 43 | −82692.84659 | 8.6491 9.3908 | −2.945 | 0.0028 |
| Our DFT code | r2scan+rvv10 | 500 | Na2Li3Ag2Cu3In2Sn4O12S2 | 14.834 | 43 | −82691.78793 | 8.4972 9.1019 | −3.778 | 0.0029 |
| Our DFT code | r2scan+rvv10 | 500 | Na2Li3Ag2Cu3In2Sn4O12S2 | 14.898 | 43 | −82691.79070 | 8.4505 9.0398 | −3.991 | 0.0031 |
| Our DFT code | r2scan+rvv10 | 500 | Na2Li3Ag2Cu3In2Sn4O12S2 | 15.194 | 43 | −82690.70344 | 8.2786 8.7915 | −3.365 | 0.0071 |
| Our DFT code | r2scan+rvv10 | 500 | Na2Li3Ag2Cu3In2Sn4O12S2 | 15.223 | 43 | −82690.70479 | 8.2533 8.7605 | −3.455 | 0.0088 |
| Our DFT code | r2scan+rvv10 | 500 | Na2Li3Ag2Cu3In2Sn4O12S2 | 14.744 | 43 | −82692.35680 | 8.5464 9.2123 | −3.557 | 0.0035 |
| Our DFT code | r2scan+rvv10 | 500 | Na2Li3Ag2Cu3In2Sn4O12S2 | 15.062 | 43 | −82691.17128 | 8.3518 8.8662 | −4.125 | 0.0063 |
| Our DFT code | r2scan+rvv10 | 500 | Na2Li3Ag2Cu3In2Sn4O12S2 | 15.108 | 43 | −82691.17244 | 8.3172 8.8240 | −4.237 | 0.0070 |
| Our DFT code | r2scan+rvv10 | 500 | Na2Li3Ag2Cu3In2Sn4O12S2 | 15.003 | 43 | −82691.48565 | 8.3838 8.9297 | −4.167 | 0.0047 |
| Our DFT code | r2scan+rvv10 | 500 | Na2Li3Ag2Cu3In2Sn4O12S2 | 15.166 | 43 | −82690.85498 | 8.2838 8.7653 | −4.113 | 0.0090 |
| Our DFT code | r2scan+rvv10 | 500 | Na2Li3Ag2Cu3In2Sn4O12S2 | 15.224 | 43 | −82690.85589 | 8.2352 8.7116 | −4.260 | 0.0065 |
